# Inelastic neutron scattering: V2Fe5Te2S8, polymorph S938

The nominal charges in V2Fe5Te2S8 are V +5, Fe +2, Te -2 and S -2.

Inelastic neutron scattering of polymorph S938: peaks of a powder's coherent one-phonon spectrum at 20 K, from the learned potential's phonons, averaged over Q from 2 to 10 1/Å
A peak is a bin, 0.54 meV wide, that stands over three combined standard errors above the dip between it and any higher one. The search starts after the first bin that lies wholly above 0.1 THz, and at most the ten highest are listed.
| Energy (meV) | THz | S (fm² per meV and atom) | Standard error of S over ten batches of directions |
| --- | --- | --- | --- |
| 3.5 | 0.85 | 0.0890 | ±0.0047 |
| 12.1 | 2.93 | 0.3204 | ±0.0086 |
| 14.8 | 3.58 | 0.2231 | ±0.0051 |
| 18.6 | 4.49 | 0.1021 | ±0.0023 |
| 20.7 | 5.01 | 0.0859 | ±0.0024 |
| 22.9 | 5.53 | 0.0500 | ±0.0023 |
| 25.6 | 6.18 | 0.0245 | ±0.0010 |
| 29.3 | 7.09 | 0.0251 | ±0.0010 |
| 31.5 | 7.61 | 0.0354 | ±0.0012 |
| 35.3 | 8.52 | 0.0271 | ±0.0005 |

Limits and warnings
The bars cover the sampling alone. Incoherent scattering, absorption, scattering by several phonons and the modes' widths are left out, as is which Q and E an instrument can reach.
With the force constants interpolated between the supercell's own wave vectors, S938 has imaginary modes down to 1.80i THz, which are left out of any sum that meets them. At q = (1/4, 1/4, 0) in the conventional cell's reciprocal axes, interpolation gives 1.61i THz, and a supercell that holds that wave vector gives 2.12i THz. So the structure may distort when cold, and values that hang on the lowest modes are unsure.
In S938 48% of the rms force at 600 K isn't harmonic, so its values at that temperature and above are rough.
For Te in S938 42% of the rms force isn't harmonic at 300 K, so that element's motion is rough from there.
No separate long-range electric term is added to the phonons, so the splitting of longitudinal from transverse optical modes is missing at Γ and rough near it.
The potential has no spins, and magnetic scattering is left out.

Wall time and hardware
The phonons, the pair distributions and the neutron spectra together, in the learned potential, for S938 (34 atoms in the cell): 44 s on one H100 and 20 CPU cores, both shared with up to five other calculations.
